# A search for the first reaction for F2-1: Be6Si2SeCl24

Its self-consistent runs, the preliminary ones and those for corrections included. Energies and band edges depend on the cutoff and k-points, and different programs and functionals share no zero
| Program | Functional | Cutoff (eV) | Cell | Å³/atom | k-points | Energy (eV) | Pressure (GPa) | Largest force (eV/Å) |
| --- | --- | --- | --- | --- | --- | --- | --- | --- |
| VASP | r2scan+rvv10 (spin) | 500 | Be16Cl32 | 22.928 | 3 | −333.86144 |  | 0.0519 |
| VASP | r2scan+rvv10 | 600 | Be16Cl32 | 20.643 | 3 | −334.30122 | 0.038 | 0.0024 |
| VASP | r2scan+rvv10 | 600 | Be16Cl32 | 20.643 | 6 | −334.31531 | 0.113 | 0.0028 |
| VASP | r2scan+rvv10 (spin) | 500 | Se8Cl32 | 31.224 | 4 | −316.50880 |  | 0.1427 |
| VASP | r2scan+rvv10 | 600 | Se8Cl32 | 26.306 | 2 | −317.31227 | 0.032 | 0.0121 |
| VASP | r2scan+rvv10 | 600 | Se8Cl32 | 26.267 | 3 | −317.32435 | 0.002 | 0.0091 |
| VASP | r2scan+rvv10 | 600 | Se8Cl32 | 26.267 | 9 | −317.32705 | 0.081 | 0.0103 |
| VASP | r2scan+rvv10 (spin) | 500 | Si4Cl16 | 35.023 | 6 | −155.75667 |  | 0.0757 |
| VASP | r2scan+rvv10 | 600 | Si4Cl16 | 27.500 | 4 | −156.29108 | −0.043 | 0.0115 |
| VASP | r2scan+rvv10 | 600 | Si4Cl16 | 27.277 | 5 | −156.29468 | 0.009 | 0.0016 |
| VASP | r2scan+rvv10 | 600 | Si4Cl16 | 27.277 | 15 | −156.29579 | 0.082 | 0.0023 |
| VASP | r2scan+rvv10 (spin) | 500 | H2Cl2 | 20.032 | 18 | −20.77009 |  | 0.0315 |
| VASP | r2scan+rvv10 | 600 | H2Cl2 | 17.994 | 12 | −20.79738 | 0.004 | 0.0020 |
| VASP | r2scan+rvv10 | 600 | H2Cl2 | 17.994 | 62 | −20.79758 | 0.026 | 0.0016 |
| VASP | r2scan+rvv10 (spin) | 500 | Se12Cl8 | 27.889 | 6 | −221.02290 |  | 0.2044 |
| VASP | r2scan+rvv10 | 600 | Se12Cl8 | 26.012 | 4 | −221.22533 | −0.008 | 0.0074 |
| VASP | r2scan+rvv10 | 600 | Se12Cl8 | 26.012 | 17 | −221.19506 | 0.075 | 0.0402 |
| VASP | r2scan+rvv10 | 600 | Cl1H1 | 975.000 | 1 | −10.09777 | −0.000 | 0.0006 |
| VASP | r2scan+rvv10 | 600 | Cl1H1 | 975.000 | 1 | −10.09776 | −0.000 | 0.0006 |
